# Excerpts of the magnetic runs: Fe5Ni4O2F14

The nominal charges in Fe5Ni4O2F14 are Fe +2, Ni +2, O -2 and F -1.

Starting structure, polymorph F2 (state F2-1), as r²SCAN+rVV10 relaxed it
atoms  volume (Å³ an atom)
25     11.454

Our DFT code, linear response in r²SCAN+U, polymorph F2, in a first state, with U in = Fe 4.0 eV, Ni 4.0 eV, cell repeated 2×1×1
Crystal: 50 atoms, lattice volume = 572.689 Å³
Fe (atom 16 and its equivalents): n₀ = 6.1638, χ₀ = -0.0331 eV⁻¹, χ = -0.0301 eV⁻¹, U = 3.047 eV
Fe (atom 17 and its equivalents): n₀ = 6.2024, χ₀ = -0.0483 eV⁻¹, χ = -0.0408 eV⁻¹, U = 3.758 eV
Fe (atom 20 and its equivalents): n₀ = 6.1640, χ₀ = -0.0351 eV⁻¹, χ = -0.0316 eV⁻¹, U = 3.129 eV
Ni (atom 21 and its equivalents): n₀ = 8.1751, χ₀ = -0.0399 eV⁻¹, χ = -0.0346 eV⁻¹, U = 3.781 eV
Ni (atom 22 and its equivalents): n₀ = 8.2107, χ₀ = -0.0518 eV⁻¹, χ = -0.0428 eV⁻¹, U = 4.065 eV

Our DFT code, linear response in r²SCAN+U, polymorph F2, in the lowest state of the search below, with U in = Fe 3.35 eV, Ni 3.92 eV, cell repeated 2×1×1
Crystal: 50 atoms, lattice volume = 572.689 Å³
Fe (atom 16 and its equivalents): n₀ = 6.1713, χ₀ = -0.0357 eV⁻¹, χ = -0.0321 eV⁻¹, U = 3.159 eV
Fe (atom 17 and its equivalents): n₀ = 6.2125, χ₀ = -0.0524 eV⁻¹, χ = -0.0435 eV⁻¹, U = 3.854 eV
Fe (atom 20 and its equivalents): n₀ = 6.1714, χ₀ = -0.0380 eV⁻¹, χ = -0.0338 eV⁻¹, U = 3.245 eV
Ni (atom 21 and its equivalents): n₀ = 8.1762, χ₀ = -0.0405 eV⁻¹, χ = -0.0351 eV⁻¹, U = 3.798 eV
Ni (atom 22 and its equivalents): n₀ = 8.2117, χ₀ = -0.0524 eV⁻¹, χ = -0.0431 eV⁻¹, U = 4.081 eV

U by element, polymorph F2. The U used comes from the state before the last search, as the mean over that element's sites, and the last column is how far it moves when recalculated in that search's lowest state
element  U used (eV)  from             change (eV)
Fe       3.35         linear response  0.1
Ni       3.92         linear response  0.02

Occupation-matrix control in r²SCAN+U, polymorph F2, Fe with 6 electrons: 9 of 9 starts converged (the shell has 5 high-spin fillings), and the lowest 9 are listed
start                         above lowest (eV an ion)  gap (eV)  moments (μB)
↑ z2 xz yz x2-y2 xy, ↓ xz     0.0000                    2.94      O +0.18,+0.18 Fe |m| 3.33 to 3.47 Ni |m| 1.72 to 1.75
↑ z2 xz yz x2-y2 xy, ↓ yz     0.0000                    2.94      O +0.18,+0.18 Fe |m| 3.33 to 3.47 Ni |m| 1.72 to 1.75
↑ z2 xz yz x2-y2 xy, ↓ x2-y2  0.0000                    2.93      O +0.18,+0.18 Fe |m| 3.33 to 3.47 Ni |m| 1.72 to 1.75
↑ z2 xz yz x2-y2 xy, ↓ z2     0.0000                    2.94      O +0.18,+0.18 Fe |m| 3.33 to 3.47 Ni |m| 1.72 to 1.75
↑ z2 xz yz x2-y2 xy, ↓ xy     0.0538                    2.77      O +0.18,+0.18 Fe |m| 3.33 to 3.46 Ni |m| 1.72 to 1.75
↑ xz yz x2-y2 xy, ↓ yz xy     0.0658                    2.74      O +0.18,+0.18 Fe |m| 3.33 to 3.47 Ni |m| 1.72 to 1.75
↑ xz x2-y2 xy, ↓ xz x2-y2 xy  1.2766                    2.77      O +0.14,+0.14 Fe |m| 0.00 to 1.70 Ni |m| 1.71 to 1.74
↑ xz yz x2-y2 xy, ↓ xz xy     1.3065                    2.94      O +0.12,+0.12 Fe |m| 1.72 to 1.76 Ni |m| 1.71 to 1.74
↑ xz yz xy, ↓ xz yz xy        2.4710                    2.91      O +0.13,+0.13 Fe |m| 0.00 to 0.01 Ni |m| 1.70 to 1.74

Occupation-matrix control in r²SCAN+U, polymorph F2, Ni with 8 electrons: 12 of 12 starts converged (the shell has 10 high-spin fillings), and the lowest 10 are listed
start                               above lowest (eV an ion)  gap (eV)  moments (μB)
↑ z2 xz yz xy, ↓ z2 xz yz xy        0.0000                    2.96      Fe |m| 3.31 to 3.46 Ni |m| 1.70 to 1.74
↑ z2 xz yz x2-y2 xy, ↓ xz yz xy     0.0509                    2.93      O +0.18,+0.18 Fe |m| 3.33 to 3.47 Ni |m| 1.72 to 1.75
↑ z2 xz yz x2-y2 xy, ↓ z2 xz yz     0.0509                    2.93      O +0.18,+0.18 Fe |m| 3.33 to 3.46 Ni |m| 1.72 to 1.75
↑ z2 xz yz x2-y2 xy, ↓ yz x2-y2 xy  0.0509                    2.93      O +0.18,+0.18 Fe |m| 3.33 to 3.47 Ni |m| 1.72 to 1.75
↑ z2 xz yz x2-y2 xy, ↓ z2 yz x2-y2  0.0509                    2.94      O +0.18,+0.18 Fe |m| 3.33 to 3.47 Ni |m| 1.72 to 1.75
↑ z2 xz yz x2-y2 xy, ↓ z2 x2-y2 xy  0.0509                    2.93      O +0.18,+0.18 Fe |m| 3.33 to 3.47 Ni |m| 1.72 to 1.75
↑ z2 xz yz x2-y2 xy, ↓ z2 xz x2-y2  0.0509                    2.93      O +0.18,+0.18 Fe |m| 3.33 to 3.47 Ni |m| 1.72 to 1.75
↑ z2 xz yz x2-y2 xy, ↓ z2 yz xy     0.8979                    2.88      O +0.16,+0.16 Fe |m| 3.32 to 3.46 Ni |m| 1.74 to 1.77
↑ z2 xz yz x2-y2 xy, ↓ z2 xz xy     0.9323                    2.88      O +0.16,+0.16 Fe |m| 3.32 to 3.46 Ni |m| 1.74 to 1.78
↑ z2 xz yz x2-y2 xy, ↓ xz x2-y2 xy  0.9323                    2.88      O +0.16,+0.16 Fe |m| 3.32 to 3.46 Ni |m| 1.74 to 1.78

U-ramping in r²SCAN+U, polymorph F2
share of U  E (eV)        gap (eV)
0           -58290.69403  0.66
0.1         -58290.2271   0.935
0.2         -58289.78131  1.227
0.4         -58288.93883  1.826
0.6         -58288.14891  2.256
0.8         -58287.40363  2.597
1           -58286.69813  2.936

The routes to the ground state at that U, polymorph F2. Each is named for its start, which the run is free to leave. The fillings tried have the nominal charge's count of electrons, or one within an electron of it. Where none of them beat the state that the search began with, an element's lowest filling is that state's
route                          E (eV)        gap (eV)  moments (μB)
lowest of all                  -58286.93274  3.039     Fe +3.45,+3.31,+3.31,+3.45,-3.45 Ni -1.73,-1.70,-1.73,-1.70
each element's lowest filling  -58286.69818  2.935     O +0.18,+0.18 Fe +3.47,+3.33,+3.33,+3.47,+3.46 Ni +1.75,+1.72,+1.75,+1.72
Our code's search              -58286.93274  3.039     Fe +3.45,+3.31,+3.31,+3.45,-3.45 Ni -1.73,-1.70,-1.73,-1.70
U-ramping                      -58286.69813  2.936     O +0.18,+0.18 Fe +3.47,+3.33,+3.33,+3.47,+3.46 Ni +1.75,+1.72,+1.75,+1.72

Unlike fillings after relaxation of the cell and atoms in r²SCAN+U+D4, polymorph F2. The spin orders are calculated on filling 1
state                      atoms  volume (Å³ an atom)  space group  E (eV)        gap (eV)  moments (μB)
filling 1                  25     11.696               P-1          -58288.6595   2.896     O +0.18,+0.18 Fe +3.49,+3.35,+3.35,+3.49,+3.48 Ni +1.76,+1.72,+1.76,+1.72
filling 2 (stopped short)  25     11.684               P-1          -58288.44185  2.763     O +0.18,+0.18 Fe +3.49,+3.34,+3.35,+3.49,+3.49 Ni +1.76,+1.73,+1.76,+1.73
filling 3                  25     11.656               P-1          -58285.02795  2.835     Fe +3.47,+3.36,+3.36,+3.47,+3.47 Ni +0.04,+0.01,+0.04,+0.01

The same in HSE06+D4, polymorph F2
state      E (eV)        gap (eV)  moments (μB)
filling 1  -58211.42723  3.208     O +0.22,+0.22 Fe +3.49,+3.35,+3.35,+3.49,+3.48 Ni +1.75,+1.71,+1.75,+1.71
filling 3  -58208.70012  2.897     Fe +3.47,+3.35,+3.35,+3.47,+3.47 Ni +0.04,+0.02,+0.04,+0.02

The primitive cell to which the supercells and wavevectors below refer, and its spins, polymorph F2
a =   5.8009   0.0026  -0.0036  (Å; length 5.801)
b =   1.9336   5.5395  -0.0023  (Å; length 5.867)
c =   1.6665  -0.2972   9.0996  (Å; length 9.256)
element  fractional position   moment (μB)
Fe       0.5767 0.1312 0.6263  +3.49
Fe       0.2583 0.5844 0.1242  +3.35
Fe       0.7420 0.4160 0.8753  +3.35
Fe       0.4237 0.8693 0.3732  +3.49
Fe       0.0002 0.5003 0.4997  +3.48
Ni       0.8296 0.2524 0.2494  +1.76
Ni       0.7627 0.9771 0.0096  +1.72
Ni       0.1708 0.7481 0.7500  +1.76
Ni       0.2377 0.0234 0.9898  +1.72

Collinear spin orders in r²SCAN+U, polymorph F2: the lowest 14 of 52, each against parallel spins in its own supercell (rows of the matrix on the primitive cell)
supercell    spins               above parallel (meV a primitive cell)  gap (eV)
100/010/001  uuuuddddd           -213.342                               3.00
100/010/001  uuuuudddd           -184.667                               2.92
100/010/001  udduduuuu           -158.861                               3.03
110/020/001  udduuududddudddudu  -140.180                               3.07
100/010/001  uudududdd           -137.726                               3.17
110/020/001  uddudddudduuduuudu  -134.934                               3.08
110/020/001  uududdududddddudud  -134.029                               3.04
110/020/001  uudduuddddduuddduu  -129.432                               3.20
200/010/001  dududuuddudduudduu  -125.848                               3.07
100/010/001  udududuud           -122.442                               3.20
100/020/001  uuuuuddddudddduuuu  -121.829                               3.03
200/010/001  uuuddddddudduuuuuu  -116.155                               3.04
100/010/001  uuuuduudd           -115.413                               2.99
100/010/001  ududuuudd           -114.492                               3.14

The order that is called the lowest from here on, polymorph F2
uuuuddddd in 100/010/001


Our DFT code, HSE06, polymorph F2, the lowest order, run in supercell 100/010/001
Crystal: 25 atoms, lattice volume = 292.392 Å³
Magnetization: 4.0000 μB (133.0000 up, 129.0000 down)
Absolute magnetization: 27.0183 μB (∫|ρ↑−ρ↓|, with the PAW one-centre terms)
E sigma→0 (E₀):  -58207.628004 eV

Our DFT code, HSE06, polymorph F2, a rival (uuuuudddd in 100/010/001), run in supercell 100/010/001
Crystal: 25 atoms, lattice volume = 292.392 Å³
Magnetization: 12.0000 μB (137.0000 up, 125.0000 down)
Absolute magnetization: 27.2212 μB (∫|ρ↑−ρ↓|, with the PAW one-centre terms)
E sigma→0 (E₀):  -58207.591921 eV

That rival above the lowest order, polymorph F2. It is the closest among the orders that fit one supercell with the lowest, kept their moments before the hybrid and differ from it in the fitted pairs' alignments. The hybrid's difference is rounded to a hundredth of a meV
functional  meV a primitive cell
r²SCAN+U    28.676
HSE06       36.080

Classical Monte Carlo on the fitted couplings, without anisotropy, polymorph F2. Those that aren't determined keep the damped fit's own values. The order parameter m is the root of the spins' share in their strongest wavevector, and the other columns are the largest cell's. χ is from the net moment's mean square with nothing subtracted, so in a cell with a net moment it grows with the cell
T (K)  m, 288 spins  m, 1296 spins  m, 4320 spins  C (k_B a spin)  χ (μB/T a spin)  net moment / saturation  wavevector
18     0.888         0.879          0.876          1.02            7.7              0.141                    0 0 0
22.3   0.860         0.849          0.844          1.12            6.21             0.141                    0 0 0
29.6   0.807         0.791          0.783          1.11            4.54             0.139                    0 0 0
39.2   0.725         0.702          0.693          1.32            3.1              0.132                    0 0 0
50     0.602         0.567          0.550          1.69            1.7              0.111                    0 0 0
64.4   0.348         0.205          0.129          0.85            0.05             0.020                    0 0 0.167
79.6   0.296         0.159          0.094          0.39            0.0157           0.013                    0.1 0 0
106    0.292         0.147          0.085          0.16            0.0108           0.012                    0.2 0.125 0
140    0.291         0.146          0.083          0.07            0.00809          0.012                    0.1 0.125 0

Peaks in that Monte Carlo, polymorph F2
spins  peak of m's variance (K)  maximum of smoothed C (K)  its height (k_B a spin)
288    59.36                     55.9                       1.95
1296   59.9                      55.9                       1.83
4320   59.76                     55.9                       1.79
peak of m's variance for 8 sets of couplings drawn from the fit's errors, each cooled through half as many temperatures, 288 spins (K): 51.65, 48.13, 55.46, 54.53, 56.55, 51.01, 45.54, 63.35
their standard deviation (K): 5.51
m at the lowest temperature (2 K), from the smallest cell to the largest: 0.988, 0.987, 0.987
the largest cell's strongest wavevector at the 51 temperatures below the peak: 0 0 0 at 51
its highest m there: 0.987

The lowest order after its own relaxation in r²SCAN+U+D4, polymorph F2
state         atoms  volume (Å³ an atom)  space group  E (eV)        gap (eV)  moments (μB)
lowest order  25     11.663               P-1          -58288.87816  2.999     Fe +3.47,+3.32,+3.32,+3.47,-3.47 Ni -1.74,-1.70,-1.74,-1.70



Our DFT code, the lowest of the runs with spin–orbit coupling, polymorph F2. Fully relativistic potentials give this energy a zero of its own.
  R²SCAN+U gives a shell that isn't half full too little orbital moment, in an f shell by several times, so its orbital and total
  moments here are unreliable
Magnetization: |M| = 4.0021 μB,  M = (+2.8297, +0.0005, +2.8301) μB
E sigma→0 (E₀):  -58273.986717 eV
--- Hubbard shell moments (per corrected site; Tr N in electrons; μ in μ_B) ---
  shell 0 (Fe): Tr N=6.1720  μ_S=(+2.6850, +0.0001, +2.6850)  μ_L=(+0.0304, +0.0058, +0.0298)  μ=(+2.7154, +0.0059, +2.7148)
  shell 1 (Fe): Tr N=6.2181  μ_S=(+2.6394, -0.0001, +2.6395)  μ_L=(+0.0356, -0.0118, +0.0479)  μ=(+2.6750, -0.0120, +2.6874)
  shell 2 (Fe): Tr N=6.2181  μ_S=(+2.6394, -0.0001, +2.6395)  μ_L=(+0.0356, -0.0118, +0.0479)  μ=(+2.6750, -0.0120, +2.6874)
  shell 3 (Fe): Tr N=6.1720  μ_S=(+2.6850, +0.0001, +2.6850)  μ_L=(+0.0304, +0.0058, +0.0298)  μ=(+2.7154, +0.0059, +2.7148)
  shell 4 (Fe): Tr N=6.1727  μ_S=(-2.6838, +0.0001, -2.6835)  μ_L=(-0.0389, +0.0024, -0.0320)  μ=(-2.7227, +0.0025, -2.7155)
  (the other shells' lines are left out)

Our DFT code, high-frequency dielectric tensor by linear response in HSE06, polymorph F2, and the hybrid's share of exact exchange
  2.670   -0.029    0.021
 -0.029    2.659   -0.009
  0.021   -0.009    2.674
3 / trace = 3 / 8.004 = 0.375
Our DFT code warned that the k-mesh looks too coarse for this response.

On the structure relaxed in r2SCAN+EpsX+D4, polymorph F2 (25 atoms, P-1, 11.344 Å³ an atom). The gaps are between the points of a coarse k-mesh, and so are upper limits
method and order                E (eV)        gap (eV)  net moment (μB)  moments (μB)
r2SCAN+EpsX+D4, lowest order    -58269.27796  5.91      4.0              Fe +3.51,+3.37,+3.37,+3.51,-3.51 Ni -1.78,-1.75,-1.78,-1.75
r2SCAN+EpsX+D4, parallel spins  -58269.11861  5.777     28.0             O +0.18,+0.18 Fe +3.52,+3.38,+3.38,+3.52,+3.52 Ni +1.79,+1.77,+1.79,+1.77
HSE06+D4, lowest order          -58211.68253  3.262     4.0              Fe +3.46,+3.30,+3.30,+3.46,-3.45 Ni -1.72,-1.68,-1.72,-1.68

The lowest order's own cell after that relaxation, and its moments over 0.3 μB, polymorph F2
a =   5.7382   0.0021  -0.0042  (Å; length 5.738)
b =   1.9122   5.4915  -0.0088  (Å; length 5.815)
c =   1.6476  -0.3053   9.0006  (Å; length 9.155)
element  fractional position   moment (μB)
Fe       0.5777 0.1304 0.6263  +3.51
Fe       0.2581 0.5839 0.1233  +3.37
Fe       0.7422 0.4166 0.8762  +3.37
Fe       0.4226 0.8701 0.3731  +3.51
Fe       0.0002 0.5002 0.4997  -3.51
Ni       0.8294 0.2526 0.2490  -1.78
Ni       0.7631 0.9766 0.0094  -1.75
Ni       0.1709 0.7479 0.7504  -1.78
Ni       0.2373 0.0239 0.9900  -1.75
